# Thermal conductivity of the lattice: SbWS4F, polymorph S7

The nominal charges in SbWS4F are Sb +3, W +6, S -2 and F -1.

Thermal conductivity of the lattice of polymorph S7, from three-phonon and isotope scattering in the learned potential (phono3py, relaxation times, with the terms between branches)
| T (K) | Mean over directions (W/(m K)) | Share from coherence between branches |
| --- | --- | --- |
| 100 | 4.85 | 6% |
| 200 | 3.42 | 12% |
| 300 | 2.61 | 16% |
| 600 | 1.58 | 25% |
| 900 | 1.18 | 32% |

At 300 K, in W/(m K)
| Mean | Error bar | Along a | Along b | Along c | Mean with 30 nm grains |
| --- | --- | --- | --- | --- | --- |
| 2.6 | ±0.5 | 3.95 | 3.77 | 0.177 | 1.75 |

Sources of the error bar of S7, added in quadrature
| Source | Arithmetic | Change (W/(m K)) |
| --- | --- | --- |
| Mesh, carried on to an endless one | (2.609 − 2.537)/(∛(120/48) − 1) | 0.202 |
| Range of the constants | 2.977 − 2.537 | 0.440 |

Diffusivity κ/C and effusivity √(κC) of S7, from the mean conductivity and the harmonic heat capacity
| T (K) | κ (W/(m K)) | C (MJ/(m³ K)) | Diffusivity (mm²/s) | Effusivity (W √s/(m² K)) |
| --- | --- | --- | --- | --- |
| 100 | 4.85 | 0.890 | 5.46 | 2080 |
| 300 | 2.61 | 1.64 | 1.59 | 2070 |
| 600 | 1.58 | 1.83 | 0.862 | 1700 |

The modes of S7 at 300 K, with medians weighted by the heat carried as particles
| Median frequency (THz) | Speed (km/s) | Lifetime (ps) | Mean free path (nm) |
| --- | --- | --- | --- |
| 3.9 | 1.95 | 9.8 | 21 |

Anharmonicity of S7
| T (K) | Width ÷ frequency, capped at 100%, mean by heat capacity | Heat capacity in overdamped modes | Anharmonic share of the rms force |
| --- | --- | --- | --- |
| 100 | 2.0% | 0.0% | 16% |
| 300 | 3.9% | 0.0% | 29% |
| 600 | 7.3% | 0.0% | 37% |

Limits and warnings
The bar is the mean's alone, and covers the mesh and the range of the third-order constants, but those constants weren't tested against DFT for S7. It doesn't cover the harmonic supercell's size, four-phonon scattering, the shift of frequencies with temperature or defects, which may matter more. The values along a, b and c understate the anisotropy: on the same mesh the principal values of S7 at 300 K are 0.103, 3.60 and 4.12 W/(m K).
The formula for the coherence counts beating within one layer, chain or molecular unit as flow, even where no force joins that unit to the next. So it can overstate the conductivity across weak bonds, and with it the mean, which the bar doesn't cover.
In S7 a shorter range for the third-order constants changes the value by 17%, so it isn't converged in that range.
For F in S7 48% of the rms force isn't harmonic at 300 K, so that element's motion is rough from there.
No separate long-range electric term is added to the phonons, so the splitting of longitudinal from transverse optical modes is missing at Γ and rough near it.
The values are for a perfect crystal, and assume that the phase survives at each temperature.

Wall time and hardware
The test of anharmonicity, the third-order constants and phono3py's three runs, in the learned potential, for S7 (42 atoms in the cell): 1,378 s on one H100 and 20 CPU cores, both shared with up to five other calculations.




Further known sources of error: the mesh of k-points or wave vectors.